# Electron–phonon coupling and superconductivity: Y2Ti3Pb3H30, polymorph S27

The DFT runs are in VASP (r²SCAN+rVV10).

The nominal charges in Y2Ti3Pb3H30 are Y +3, Ti +4, Pb +4 and H -1.

Electron–phonon coupling of polymorph S27, by frozen phonons in a supercell of 152 atoms (r²SCAN+rVV10, on the modes of the learned potential PET-MAD, with each group's stiffness from DFT; 2 patterns of signs; Gaussians of 0.15 eV in the average over the Fermi surface)
Structure: S27 (P1), 38 atoms
| Quantity | Value | Error bar |
| --- | --- | --- |
| Coupling λ | 0.97 | ±0.41 |
| Logarithmic mean phonon (K) | 149 | ±3, from the smaller cell |
| Sommerfeld coefficient, with the factor 1 + λ (mJ/(K² mol of atoms)) | 0.96 | ±0.20 |

Superconducting temperature by Allen and Dynes's formula (K)
| Coulomb repulsion μ*, a setting | At λ = 0.97 | At λ = 0.56 | At λ = 1.38 |
| --- | --- | --- | --- |
| 0 | 17.3 | 7.3 | 26.2 |
| 0.1 | 10.7 | 2.9 | 17.8 |
| 0.13 | 9.0 | 1.9 | 15.8 |
| 0.16 | 7.5 | 1.2 | 14.0 |

By group of phonons
| Frequency (THz) | Modes | Part of λ | DFT's stiffness over PET-MAD's |
| --- | --- | --- | --- |
| 1.0 | 28 | 0.249 ± 0.015 | 1.36 |
| 3.0 | 102 | 0.338 ± 0.132 | 0.79 |
| 4.8 | 135 | 0.322 ± 0.034 | 0.54 |
| 31.3 | 144 | 0.064 ± 0.010 | 1.04 |
| 132.7 | 36 | 0.000 ± 0.001 | 1.03 |

Against the smearing. λ and the Sommerfeld coefficient take the density of states at 0.05 eV, 0.206 per eV and atom, the narrowest width that agrees within a tenth with the 0.200 of the carriers' calculation, which interpolates the bands and smears them as at 300 K. Their difference is taken as its error, which that choice keeps under a tenth.
| Gaussians' width (eV) | States per eV and atom at the Fermi level | λ in 152 atoms, at a fixed density of states | λ in 76 atoms, at a fixed density of states |
| --- | --- | --- | --- |
| 0.05 | 0.2061 | 0.637 | 0.696 |
| 0.1 | 0.1867 | 0.901 | 0.734 |
| 0.15 | 0.1784 | 0.973 | 0.784 |
| 0.2 | 0.1735 | 0.978 | 0.813 |
| 0.3 | 0.1675 | 0.982 | 0.846 |

Sources of the error bar on λ
| Sampling | Difference from the smaller cell, its sampling included | Gaussians' width in the average | In the density of states | In quadrature |
| --- | --- | --- | --- | --- |
| 0.137 | 0.189 | 0.336 | 0.030 | 0.411 |

Limits
The strongest group's part scatters by 55% between patterns, pooled over the 5 patterns of both supercells. The main supercell's 2 can't average that out. So λ may be well off in either direction.
λ changes by over a quarter among the Gaussians' widths that were tried, on a mesh of 8 wave vectors. Its bar holds that change, and no finer mesh was tried.
The main supercell holds 4 of the phonons' wave vectors, and the smaller one 2. In the smaller one, pairs of different states have 77% of the weight, against 88% in the main one, and the states' own shifts stand in for the rest.
The Coulomb repulsion μ* wasn't calculated, so the temperature is given for several settings, and always with the same mean phonon.
Every mode takes its group's mean correction to the stiffness, though the coupling itself softens the modes that couple most. Using the mean therefore tends to underestimate λ, which no bar covers.
The theory is isotropic and harmonic. Spin polarisation, spin fluctuations and spin–orbit coupling are left out, and no bar covers those or the functional's error.
Relaxed in PET-MAD the atoms moved by up to 0.72 Å, so its curvatures were taken at DFT's positions.
Modes that are imaginary or under 0.25 THz in PET-MAD, which need not be so in DFT, are left out: 8 of the supercell's 453.

Wall time and hardware
Phonons by finite displacements in PET-MAD, supercells of 152 and 76 atoms: 200 s of wall time on 16 virtual x86-64 CPUs (AMD EPYC), loading included
VASP, r²SCAN+rVV10, 38 atoms on 113 wave vectors: 845 s of wall time on 60 virtual x86-64 CPUs
VASP, r²SCAN+rVV10, displaced supercell of 152 atoms on 8 wave vectors: a median of 2872 s of wall time each over 20 runs, on 60 virtual x86-64 CPUs
VASP, r²SCAN+rVV10, displaced supercell of 76 atoms on 18 wave vectors: a median of 475 s of wall time each over 30 runs, on 60 virtual x86-64 CPUs
